# A search for the full decomposition for F1-1: KRb3Ca6Au2F18

Its self-consistent runs, the preliminary ones and those for corrections included. Energies and band edges depend on the cutoff and k-points, and different programs and functionals share no zero
| Program | Functional | Cutoff (eV) | Cell | Å³/atom | k-points | Energy (eV) | Pressure (GPa) | Largest force (eV/Å) |
| --- | --- | --- | --- | --- | --- | --- | --- | --- |
| VASP | r2scan+rvv10 (spin) | 500 | Ca1F2 | 13.533 | 10 | −30.16720 |  | 0.0000 |
| VASP | r2scan+rvv10 | 600 | Ca1F2 | 13.219 | 8 | −30.17696 | 0.033 | 0.0000 |
| VASP | r2scan+rvv10 | 600 | Ca1F2 | 13.219 | 29 | −30.17706 | 0.017 | 0.0000 |
| VASP | r2scan+rvv10 (spin) | 500 | K1F1 | 18.802 | 10 | −16.90107 |  | 0.0000 |
| VASP | r2scan+rvv10 | 600 | K1F1 | 18.371 | 10 | −16.90203 | 0.036 | 0.0000 |
| VASP | r2scan+rvv10 | 600 | K1F1 | 18.371 | 29 | −16.90196 | 0.000 | 0.0000 |
| VASP | r2scan+rvv10 (spin) | 500 | K2Au2F8 | 16.993 | 6 | −161.17452 |  | 0.0229 |
| VASP | r2scan+rvv10 | 600 | K2Au2F8 | 16.448 | 5 | −161.18798 | 0.047 | 0.0065 |
| VASP | r2scan+rvv10 | 600 | K2Au2F8 | 16.448 | 18 | −161.18787 | 0.052 | 0.0057 |
| VASP | r2scan+rvv10 (spin) | 500 | Rb1Ca1F3 | 17.588 | 8 | −54.77067 |  | 0.0000 |
| VASP | r2scan+rvv10 | 600 | Rb1Ca1F3 | 17.333 | 6 | −54.78184 | −0.008 | 0.0000 |
| VASP | r2scan+rvv10 | 600 | Rb1Ca1F3 | 17.333 | 19 | −54.78236 | −0.062 | 0.0000 |
| VASP | r2scan+rvv10 (spin) | 500 | Rb4Ca4F12 | 17.568 | 8 | −219.20871 |  | 0.0180 |
| VASP | r2scan+rvv10 | 600 | Rb4Ca4F12 | 17.202 | 5 | −219.17446 | −0.019 | 0.0074 |
| VASP | r2scan+rvv10 | 600 | Rb4Ca4F12 | 17.202 | 20 | −219.17476 | −0.026 | 0.0067 |
| VASP | r2scan+rvv10 (spin) | 500 | Ca10Au4 | 31.723 | 6 | −322.27415 |  | 0.0438 |
| VASP | r2scan+rvv10 | 600 | Ca10Au4 | 31.188 | 11 | −322.35894 | 0.015 | 0.0048 |
| VASP | r2scan+rvv10 | 600 | Ca10Au4 | 31.188 | 37 | −322.27697 | −0.076 | 0.0211 |
| VASP | r2scan+rvv10 (spin) | 500 | Ca12Au4 | 32.941 | 6 | −345.48499 |  | 0.0720 |
| VASP | r2scan+rvv10 (spin) | 600 | Ca12Au4 | 32.316 | 10 | −345.59866 | −0.002 | 0.0023 |
| VASP | r2scan+rvv10 | 500 | Ca12Au4 | 32.316 | 16 | −345.55131 |  | 0.0244 |
| VASP | r2scan+rvv10 (spin) | 500 | Ca12Au4 | 32.316 | 16 | −345.55887 |  | 0.0198 |
| VASP | r2scan+rvv10 (spin) | 600 | Ca12Au4 | 32.316 | 26 | −345.62636 | 0.038 | 0.0148 |
| VASP | r2scan+rvv10 (spin) | 500 | Ca14Au6 | 31.388 | 4 | −471.36361 |  | 0.0452 |
| VASP | r2scan+rvv10 (spin) | 600 | Ca14Au6 | 30.708 | 6 | −471.59890 | 0.029 | 0.0040 |
| VASP | r2scan+rvv10 (spin) | 500 | Ca14Au6 | 30.708 | 9 | −471.50943 |  | 0.0119 |
| VASP | r2scan+rvv10 | 500 | Ca14Au6 | 30.708 | 9 | −471.50950 |  | 0.0114 |
| VASP | r2scan+rvv10 | 600 | Ca14Au6 | 30.708 | 16 | −471.55420 | −0.057 | 0.0103 |
